# Excerpts of the magnetic runs: Cs3MgZnNiF9

The nominal charges in Cs3MgZnNiF9 are Cs +1, Mg +2, Zn +2, Ni +2 and F -1.

Starting structure, polymorph F2 (state F2-1), as r²SCAN+rVV10 relaxed it
atoms  volume (Å³ an atom)
60     15.448

Our DFT code, linear response in r²SCAN+U, polymorph F2, in a first state, with U in = Ni 4.0 eV, cell repeated 1×1×1
Crystal: 60 atoms, lattice volume = 926.872 Å³
Ni (atom 40 and its equivalents): n₀ = 8.1931, χ₀ = -0.0420 eV⁻¹, χ = -0.0360 eV⁻¹, U = 4.014 eV
Ni (atom 41 and its equivalents): n₀ = 8.1684, χ₀ = -0.0377 eV⁻¹, χ = -0.0330 eV⁻¹, U = 3.752 eV
Ni (atom 42 and its equivalents): n₀ = 8.1924, χ₀ = -0.0417 eV⁻¹, χ = -0.0358 eV⁻¹, U = 3.986 eV
Ni (atom 43 and its equivalents): n₀ = 8.1928, χ₀ = -0.0422 eV⁻¹, χ = -0.0361 eV⁻¹, U = 4.013 eV

Our DFT code, linear response in r²SCAN+U, polymorph F2, in the lowest state of the search below, with U in = Ni 3.94 eV, cell repeated 1×1×1
Crystal: 60 atoms, lattice volume = 926.872 Å³
Ni (atom 40 and its equivalents): n₀ = 8.1940, χ₀ = -0.0423 eV⁻¹, χ = -0.0362 eV⁻¹, U = 4.018 eV
Ni (atom 41 and its equivalents): n₀ = 8.1693, χ₀ = -0.0380 eV⁻¹, χ = -0.0332 eV⁻¹, U = 3.770 eV
Ni (atom 42 and its equivalents): n₀ = 8.1933, χ₀ = -0.0420 eV⁻¹, χ = -0.0359 eV⁻¹, U = 4.001 eV
Ni (atom 43 and its equivalents): n₀ = 8.1937, χ₀ = -0.0424 eV⁻¹, χ = -0.0363 eV⁻¹, U = 4.017 eV

U by element, polymorph F2. The U used comes from the state before the last search, as the mean over that element's sites, and the last column is how far it moves when recalculated in that search's lowest state
element  U used (eV)  from             change (eV)
Ni       3.94         linear response  0.01

Occupation-matrix control in r²SCAN+U, polymorph F2, Ni with 8 electrons: 12 of 12 starts converged (the shell has 10 high-spin fillings), and the lowest 10 are listed
start                               above lowest (eV an ion)  gap (eV)  moments (μB)
↑ z2 xz yz x2-y2 xy, ↓ xz yz xy     0.0000                    5.81      Ni |m| 1.75 to 1.77
↑ z2 xz yz x2-y2 xy, ↓ xz x2-y2 xy  0.0000                    5.81      Ni |m| 1.75 to 1.77
↑ z2 xz yz x2-y2 xy, ↓ z2 xz yz     0.6823                    1.17      Ni |m| 1.75 to 1.76
↑ z2 xz yz x2-y2 xy, ↓ xz yz x2-y2  0.9456                    3.98      Ni |m| 1.77 to 1.79
↑ z2 xz yz x2-y2 xy, ↓ yz x2-y2 xy  0.9479                    3.96      Ni |m| 1.77 to 1.79
↑ z2 xz yz x2-y2 xy, ↓ z2 xz xy     0.9479                    3.97      Ni |m| 1.77 to 1.79
↑ z2 xz yz x2-y2 xy, ↓ z2 yz xy     0.9479                    3.96      Ni |m| 1.77 to 1.79
↑ z2 xz yz x2-y2 xy, ↓ z2 x2-y2 xy  2.5411                    2.45      Ni |m| 1.79 to 1.81
↑ z2 xz yz x2-y2 xy, ↓ z2 xz x2-y2  2.5425                    2.44      Ni |m| 1.79 to 1.81
↑ z2 xz yz x2-y2 xy, ↓ z2 yz x2-y2  2.5425                    2.44      Ni |m| 1.79 to 1.81

Our DFT code, U-ramping in r²SCAN+U, polymorph F2 (some columns)
ramp step   1: up U = 0.0000 eV  F+E_penalty+E_count = -141844.82817597 eV  (n_scf = 20, accepted)
ramp step   2: up U = 0.2500 eV  F+E_penalty+E_count = -141844.70469562 eV  (n_scf = 10, accepted)
ramp step   3: up U = 0.5000 eV  F+E_penalty+E_count = -141844.58315690 eV  (n_scf = 10, accepted)
ramp step   4: up U = 1.0000 eV  F+E_penalty+E_count = -141844.34582768 eV  (n_scf = 12, accepted)
ramp step   5: up U = 1.5000 eV  F+E_penalty+E_count = -141844.11603823 eV  (n_scf = 12, accepted)
ramp step   6: up U = 2.2500 eV  F+E_penalty+E_count = -141843.78516369 eV  (n_scf = 12, accepted)
ramp step   7: up U = 3.0000 eV  F+E_penalty+E_count = -141843.47039666 eV  (n_scf = 12, accepted)
ramp step   8: up U = 3.7500 eV  F+E_penalty+E_count = -141843.17118692 eV  (n_scf = 12, accepted)
ramp step   9: up U = 3.9400 eV  F+E_penalty+E_count = -141843.09778805 eV  (n_scf = 10, accepted)

The routes to the ground state at that U, polymorph F2. Each is named for its start, which the run is free to leave. The fillings tried have the nominal charge's count of electrons, or one within an electron of it. Where none of them beat the state that the search began with, an element's lowest filling is that state's
route                          E (eV)         gap (eV)  moments (μB)
lowest of all                  -141843.09779  5.814     Ni +1.75,+1.77,+1.75,+1.75
each element's lowest filling  -141843.09778  5.812     Ni +1.75,+1.77,+1.75,+1.75
Our code's search              -141843.09779  5.814     Ni +1.75,+1.77,+1.75,+1.75
U-ramping                      -141843.09779  5.814     Ni +1.75,+1.77,+1.75,+1.75

The state that goes on, after relaxation of the cell and atoms in r²SCAN+U+D4, polymorph F2
state      atoms  volume (Å³ an atom)  space group  E (eV)         gap (eV)  moments (μB)
filling 1  60     15.688               P1           -141845.90745  5.769     Ni +1.75,+1.78,+1.75,+1.75

The primitive cell to which the supercells and wavevectors below refer, and its spins, polymorph F2
a =  10.4108   0.0061  -0.0001  (Å; length 10.411)
b =   1.7725   4.9582  -9.1197  (Å; length 10.531)
c =   1.7722   4.9583   9.1197  (Å; length 10.531)
element  fractional position   moment (μB)
Ni       0.4987 0.8335 0.1656  +1.75
Ni       0.7782 0.7403 0.0725  +1.78
Ni       0.4991 0.4998 0.4989  +1.75
Ni       0.5004 0.1665 0.8321  +1.75

Collinear spin orders in r²SCAN+U, polymorph F2: the lowest 12 of 12, each against parallel spins in its own supercell (rows of the matrix on the primitive cell)
supercell    spins     above parallel (meV a primitive cell)  gap (eV)
200/010/001  uuuudddd  0.007                                  5.78
200/010/001  uuuuddud  0.017                                  5.78
100/010/001  uuud      0.025                                  5.78
200/010/001  uudddduu  0.027                                  5.78
100/010/001  uudd      0.029                                  5.77
200/010/001  uuuuuddd  2.121                                  5.77
200/010/001  uduududd  4.214                                  5.77
100/010/001  uduu      4.221                                  5.77
200/010/001  uduuduud  4.224                                  5.77
100/010/001  uddd      4.234                                  5.77
200/010/001  udddduuu  4.235                                  5.78
100/010/001  udud      4.239                                  5.78

The order that is called the lowest from here on, polymorph F2
uuuu in 100/010/001

Heisenberg fit, E = −Σ J s·s′ over pairs of unit spins within 8.5 Å, polymorph F2: 12 orders, rms energy 3.052 meV, rms miss of an order that is left out 0.001 meV
pair   distance (Å)  pairs a cell  J (meV)  error (meV)
Ni–Ni  2.74–2.74     1             2.105    0.001
Ni–Ni  6.08–6.08     9             0.002    0.000
Ni–Ni  6.66–6.67     6             0.000    0.000
Ni–Ni  7.89–7.90     3             0.001    0.000

Our DFT code, HSE06, polymorph F2, the lowest order, run in supercell 100/010/001
Crystal: 60 atoms, lattice volume = 941.303 Å³
Magnetization: 8.0000 μB (264.0000 up, 256.0000 down)
Absolute magnetization: 8.3576 μB (∫|ρ↑−ρ↓|, with the PAW one-centre terms)
E sigma→0 (E₀):  -141592.939968 eV

Our DFT code, HSE06, polymorph F2, a rival (uuud in 100/010/001), run in supercell 100/010/001
Crystal: 60 atoms, lattice volume = 941.303 Å³
Magnetization: 4.0000 μB (262.0000 up, 258.0000 down)
Absolute magnetization: 8.3533 μB (∫|ρ↑−ρ↓|, with the PAW one-centre terms)
E sigma→0 (E₀):  -141592.939954 eV

That rival above the lowest order, polymorph F2. It is the closest among the orders that fit one supercell with the lowest, kept their moments before the hybrid and differ from it in the fitted pairs' alignments. The hybrid's difference is rounded to a hundredth of a meV
functional  meV a primitive cell
r²SCAN+U    0.025
HSE06       0.010
other orders that lie below that rival in r²SCAN+U and weren't run in HSE06: 2, the nearest within 0.007 meV of the lowest

Classical Monte Carlo on the fitted couplings, without anisotropy, polymorph F2. The order parameter m is the root of the spins' share in their strongest wavevector, and the other columns are the largest cell's. χ is from the net moment's mean square with nothing subtracted, so in a cell with a net moment it grows with the cell
T (K)  m, 576 spins  m, 1536 spins  m, 4000 spins  C (k_B a spin)  χ (μB/T a spin)  net moment / saturation  wavevector
0.164  0.168         0.109          0.070          0.28            7.66             0.019                    0.3 0.6 0.6
0.217  0.169         0.108          0.071          0.23            5.58             0.020                    0.1 0.9 0.9
0.288  0.168         0.109          0.071          0.31            3.93             0.019                    0.2 0.1 0.2
0.383  0.168         0.108          0.070          0.20            3.07             0.019                    0.1 0.3 0.3
0.508  0.169         0.109          0.071          0.28            2.42             0.019                    0.2 0.4 0.2
0.674  0.168         0.109          0.070          0.25            1.66             0.019                    0.4 0.5 0.4

Peaks in that Monte Carlo, polymorph F2
spins  peak of m's variance (K)  maximum of smoothed C (K)  its height (k_B a spin)
576    0.83                      0.176                      0.30
1536   0.19                      3.95                       0.28
4000   0.33                      0.189                      0.28
peak of m's variance for 8 sets of couplings drawn from the fit's errors, each cooled through half as many temperatures, 576 spins (K): 0.19, 0.25, 0.19, 0.19, 0.19, 0.19, 0.25, 0.19
their standard deviation (K): 0.03
m at the lowest temperature (0.164 K), from the smallest cell to the largest: 0.168, 0.109, 0.070
the largest cell's strongest wavevector at the 10 temperatures below the peak: 0.3 0.6 0.6 at 1; 0.1 0.8 0.4 at 1; 0.1 0 0.3 at 1; 0.4 0.1 0.4 at 1; others at 6
its highest m there: 0.071, too low to establish an order with one wavevector

The lowest order after its own relaxation in r²SCAN+U+D4, polymorph F2
state         atoms  volume (Å³ an atom)  space group  E (eV)         gap (eV)  moments (μB)
lowest order  60     15.688               P1           -141845.90745  5.769     Ni +1.75,+1.78,+1.75,+1.75


Our DFT code, the lowest of the runs with spin–orbit coupling, polymorph F2. Fully relativistic potentials give this energy a zero of its own.
  R²SCAN+U gives a shell that isn't half full too little orbital moment, in an f shell by several times, so its orbital and total
  moments here are unreliable
Magnetization: |M| = 7.9920 μB,  M = (+0.0000, +0.0000, +7.9920) μB
E sigma→0 (E₀):  -141672.262325 eV
--- Hubbard shell moments (per corrected site; Tr N in electrons; μ in μ_B) ---
  shell 0 (Ni): Tr N=8.1911  μ_S=(-0.0000, +0.0000, +1.7928)  μ_L=(-0.0000, +0.0000, +0.0877)  μ=(-0.0000, +0.0000, +1.8805)
  shell 1 (Ni): Tr N=8.1661  μ_S=(+0.0000, +0.0000, +1.8203)  μ_L=(-0.0000, +0.0000, +0.0905)  μ=(-0.0000, +0.0000, +1.9108)
  shell 2 (Ni): Tr N=8.1906  μ_S=(+0.0000, -0.0000, +1.7932)  μ_L=(+0.0000, -0.0000, +0.0876)  μ=(+0.0000, -0.0000, +1.8808)
  shell 3 (Ni): Tr N=8.1911  μ_S=(-0.0000, +0.0000, +1.7924)  μ_L=(+0.0000, -0.0000, +0.0877)  μ=(+0.0000, -0.0000, +1.8801)



Our DFT code, high-frequency dielectric tensor by linear response in HSE06, polymorph F2, and the hybrid's share of exact exchange
  2.376   -0.008   -0.000
 -0.008    2.356   -0.000
 -0.000   -0.000    2.354
3 / trace = 3 / 7.086 = 0.423

On the structure relaxed in r2SCAN+EpsX+D4, polymorph F2 (60 atoms, P1, 15.267 Å³ an atom). The gaps are between the points of a coarse k-mesh, and so are upper limits
method and order              E (eV)         gap (eV)  net moment (μB)  moments (μB)
r2SCAN+EpsX+D4, lowest order  -141810.28819  10.563    8.0              Ni +1.80,+1.82,+1.80,+1.80
HSE06+D4, lowest order        -141599.14447  6.087     8.0              Ni +1.74,+1.76,+1.74,+1.74

The lowest order's own cell after that relaxation, and its moments over 0.3 μB, polymorph F2
a =  10.3115   0.0091   0.0001  (Å; length 10.311)
b =   1.7570   4.9148  -9.0403  (Å; length 10.439)
c =   1.7569   4.9148   9.0403  (Å; length 10.439)
element  fractional position   moment (μB)
Ni       0.4989 0.8335 0.1655  +1.80
Ni       0.7791 0.7400 0.0722  +1.82
Ni       0.4991 0.4998 0.4989  +1.80
Ni       0.5006 0.1664 0.8320  +1.80

Starting structure, polymorph F3 (state F3-1), as r²SCAN+rVV10 relaxed it
atoms  volume (Å³ an atom)
60     15.111

Our DFT code, linear response in r²SCAN+U, polymorph F3, in a first state, with U in = Ni 4.0 eV, cell repeated 1×1×1
Crystal: 60 atoms, lattice volume = 906.644 Å³
Ni (atom 40 and its equivalents): n₀ = 8.1720, χ₀ = -0.0393 eV⁻¹, χ = -0.0341 eV⁻¹, U = 3.898 eV
Ni (atom 42 and its equivalents): n₀ = 8.1713, χ₀ = -0.0390 eV⁻¹, χ = -0.0338 eV⁻¹, U = 3.876 eV

Our DFT code, linear response in r²SCAN+U, polymorph F3, in the lowest state of the search below, with U in = Ni 3.89 eV, cell repeated 1×1×1
Crystal: 60 atoms, lattice volume = 906.644 Å³
Ni (atom 40 and its equivalents): n₀ = 8.1736, χ₀ = -0.0398 eV⁻¹, χ = -0.0345 eV⁻¹, U = 3.908 eV
Ni (atom 42 and its equivalents): n₀ = 8.1729, χ₀ = -0.0395 eV⁻¹, χ = -0.0342 eV⁻¹, U = 3.885 eV

U by element, polymorph F3. The U used comes from the state before the last search, as the mean over that element's sites, and the last column is how far it moves when recalculated in that search's lowest state
element  U used (eV)  from             change (eV)
Ni       3.89         linear response  0.01

Occupation-matrix control in r²SCAN+U, polymorph F3, Ni with 8 electrons: 12 of 12 starts converged (the shell has 10 high-spin fillings), and the lowest 10 are listed
start                               above lowest (eV an ion)  gap (eV)  moments (μB)
↑ z2 xz yz x2-y2 xy, ↓ xz yz xy     0.0000                    5.56      Ni |m| 1.77 to 1.77
↑ z2 xz yz x2-y2 xy, ↓ xz x2-y2 xy  0.8287                    4.23      Ni |m| 1.78 to 1.78
↑ z2 xz yz x2-y2 xy, ↓ yz x2-y2 xy  0.8288                    4.23      Ni |m| 1.78 to 1.78
↑ z2 xz yz x2-y2 xy, ↓ z2 yz xy     0.8288                    4.24      Ni |m| 1.78 to 1.78
↑ z2 xz yz x2-y2 xy, ↓ z2 xz xy     0.8288                    4.24      Ni |m| 1.78 to 1.78
↑ z2 xz yz x2-y2 xy, ↓ xz yz x2-y2  0.8289                    4.23      Ni |m| 1.78 to 1.78
↑ z2 xz yz x2-y2 xy, ↓ z2 x2-y2 xy  2.3121                    2.80      Ni |m| 1.81 to 1.81
↑ z2 xz yz x2-y2 xy, ↓ z2 yz x2-y2  2.3123                    2.80      Ni |m| 1.81 to 1.81
↑ z2 xz yz x2-y2 xy, ↓ z2 xz x2-y2  2.3123                    2.80      Ni |m| 1.81 to 1.81
↑ z2 xz yz x2-y2 xy, ↓ z2 xz yz     2.7271                    0.94      Ni |m| 1.75 to 1.75

Our DFT code, U-ramping in r²SCAN+U, polymorph F3 (some columns)
ramp step   1: up U = 0.0000 eV  F+E_penalty+E_count = -141844.17012741 eV  (n_scf = 20, accepted)
ramp step   2: up U = 0.2500 eV  F+E_penalty+E_count = -141844.05431454 eV  (n_scf = 11, accepted)
ramp step   3: up U = 0.5000 eV  F+E_penalty+E_count = -141843.94042168 eV  (n_scf = 11, accepted)
ramp step   4: up U = 1.0000 eV  F+E_penalty+E_count = -141843.71832911 eV  (n_scf = 12, accepted)
ramp step   5: up U = 1.5000 eV  F+E_penalty+E_count = -141843.50370976 eV  (n_scf = 12, accepted)
ramp step   6: up U = 2.2500 eV  F+E_penalty+E_count = -141843.19546143 eV  (n_scf = 12, accepted)
ramp step   7: up U = 3.0000 eV  F+E_penalty+E_count = -141842.90313624 eV  (n_scf = 12, accepted)
ramp step   8: up U = 3.7500 eV  F+E_penalty+E_count = -141842.62613377 eV  (n_scf = 12, accepted)
ramp step   9: up U = 3.8900 eV  F+E_penalty+E_count = -141842.57607244 eV  (n_scf = 9, accepted)

The routes to the ground state at that U, polymorph F3. Each is named for its start, which the run is free to leave. The fillings tried have the nominal charge's count of electrons, or one within an electron of it. Where none of them beat the state that the search began with, an element's lowest filling is that state's
route                          E (eV)         gap (eV)  moments (μB)
lowest of all                  -141842.57966  5.653     Ni -1.77,-1.77,+1.77,+1.77
each element's lowest filling  -141842.57607  5.562     Ni +1.77,+1.77,+1.77,+1.77
Our code's search              -141842.57966  5.653     Ni -1.77,-1.77,+1.77,+1.77
U-ramping                      -141842.57607  5.563     Ni +1.77,+1.77,+1.77,+1.77

The state that goes on, after relaxation of the cell and atoms in r²SCAN+U+D4, polymorph F3
state      atoms  volume (Å³ an atom)  space group  E (eV)         gap (eV)  moments (μB)
filling 1  60     15.305               C2/m         -141845.47154  5.521     Ni +1.77,+1.77,+1.77,+1.77

The primitive cell to which the supercells and wavevectors below refer, and its spins, polymorph F3
a =   0.0000   6.0409  -0.0000  (Å; length 6.041)
b =  -3.5421  -0.0000   9.8466  (Å; length 10.464)
c =  15.4402  -3.0204  -0.0061  (Å; length 15.733)
element  fractional position   moment (μB)
Ni       0.9226 0.5886 0.8445  +1.77
Ni       0.0782 0.4111 0.1558  +1.77
Ni       0.4231 0.0893 0.8455  +1.77
Ni       0.5777 0.9104 0.1547  +1.77

Collinear spin orders in r²SCAN+U, polymorph F3: the lowest 14 of 20, each against parallel spins in its own supercell (rows of the matrix on the primitive cell)
supercell    spins     above parallel (meV a primitive cell)  gap (eV)
101/011/002  ududdudu  -3.375                                 5.64
100/010/002  udduduud  -3.374                                 5.65
100/010/001  uudd      -3.373                                 5.65
101/010/002  uduududd  -3.327                                 5.77
100/011/002  udduduud  -3.100                                 5.66
100/020/001  uudddduu  -3.100                                 5.66
100/011/002  uuuudddd  -3.067                                 5.66
100/010/002  uuuudddd  -2.793                                 5.86
100/010/001  udud      -2.792                                 5.86
100/011/002  uuuddddu  -2.570                                 5.72
101/010/002  uuuddddu  -2.300                                 5.68
101/011/002  uudddduu  -2.252                                 5.80
100/010/002  uudddduu  -2.250                                 5.80
100/010/001  uddu      -2.250                                 5.80

The order that is called the lowest from here on, polymorph F3
uudd in 100/010/001
It lies 0.002 meV a primitive cell above ududdudu in 101/011/002, and is taken because a near-tie goes to the earlier supercell in a fixed list, and to parallel spins.

Heisenberg fit, E = −Σ J s·s′ over pairs of unit spins within 11.1 Å, polymorph F3: 20 orders, rms energy 2.541 meV, rms miss of an order that is left out 0.009 meV
pair   distance (Å)  pairs a cell  J (meV)  error (meV)
Ni–Ni  5.69–5.70     5             -0.246   0.001
Ni–Ni  5.71–5.71     1             -0.240   0.002
Ni–Ni  6.04–6.04     12            -0.088   0.000
Ni–Ni  8.30–8.31     6             0.012    0.000
Ni–Ni  10.26–10.28   12            0.000    0.000
Ni–Ni  10.46–10.46   12            -0.000   0.000
Ni–Ni  10.60–10.61   4             0.000    0.001
Ni–Ni  10.62–10.62   2             0.000    0.001

Our DFT code, HSE06, polymorph F3, the lowest order, run in supercell 100/010/002
Crystal: 120 atoms, lattice volume = 1836.588 Å³
Magnetization: 0.0000 μB (520.0000 up, 520.0000 down)
Absolute magnetization: 16.6005 μB (∫|ρ↑−ρ↓|, with the PAW one-centre terms)
E sigma→0 (E₀):  -283184.315798 eV

Our DFT code, HSE06, polymorph F3, a rival (udduduud in 100/010/002), run in supercell 100/010/002
Crystal: 120 atoms, lattice volume = 1836.588 Å³
Magnetization: 0.0000 μB (520.0000 up, 520.0000 down)
Absolute magnetization: 16.6008 μB (∫|ρ↑−ρ↓|, with the PAW one-centre terms)
E sigma→0 (E₀):  -283184.315798 eV

That rival above the lowest order, polymorph F3. It is the closest among the orders that fit one supercell with the lowest, kept their moments before the hybrid and differ from it in the fitted pairs' alignments. The hybrid's difference is rounded to a hundredth of a meV
functional  meV a primitive cell
r²SCAN+U    -0.001
HSE06       0.000
other orders that lie below that rival in r²SCAN+U and weren't run in HSE06: 1, the nearest within 0.002 meV of the lowest

Classical Monte Carlo on the fitted couplings, without anisotropy, polymorph F3. The order parameter m is the root of the spins' share in their strongest wavevector, and the other columns are the largest cell's. χ is from the net moment's mean square with nothing subtracted, so in a cell with a net moment it grows with the cell
T (K)  m, 512 spins  m, 1152 spins  m, 3840 spins  C (k_B a spin)  χ (μB/T a spin)  net moment / saturation  wavevector
0.101  0.791         0.682          0.536          0.90            0.0879           0.002                    0 0.1 0.833
0.134  0.629         0.649          0.497          1.00            0.115            0.002                    0 0 0
0.178  0.602         0.569          0.373          1.02            0.097            0.002                    0 0 0.167
0.236  0.575         0.454          0.333          1.14            0.103            0.003                    0 0 0.167
0.313  0.281         0.224          0.142          1.55            0.1              0.003                    0 0 0.333
0.415  0.225         0.155          0.091          0.89            0.109            0.004                    0 0.1 0
0.551  0.203         0.143          0.085          0.68            0.11             0.004                    0.438 0.5 0.333

Peaks in that Monte Carlo, polymorph F3
spins  peak of m's variance (K)  maximum of smoothed C (K)  its height (k_B a spin)
512    0.25                      0.292                      1.67
1152   0.16                      0.272                      1.81
3840   0.21                      0.292                      2.17
peak of m's variance for 8 sets of couplings drawn from the fit's errors, each cooled through half as many temperatures, 512 spins (K): 0.16, 0.28, 0.13, 0.14, 0.27, 0.16, 0.27, 0.14
their standard deviation (K): 0.07
m at the lowest temperature (0.101 K), from the smallest cell to the largest: 0.791, 0.682, 0.536
the largest cell's strongest wavevector at the 11 temperatures below the peak: 0 0 0 at 4; 0 0.1 0 at 3; 0 0 0.167 at 3; 0 0.1 0.833 at 1
its highest m there: 0.592, too low to establish an order with one wavevector

The lowest order after its own relaxation in r²SCAN+U+D4, polymorph F3
state         atoms  volume (Å³ an atom)  space group  E (eV)         gap (eV)  moments (μB)
lowest order  60     15.305               C2/m         -141845.47491  5.65      Ni +1.77,+1.77,-1.77,-1.77


Our DFT code, the lowest of the runs with spin–orbit coupling, polymorph F3. Fully relativistic potentials give this energy a zero of its own.
  R²SCAN+U gives a shell that isn't half full too little orbital moment, in an f shell by several times, so its orbital and total
  moments here are unreliable
Magnetization: |M| = 0.0000 μB,  M = (+0.0000, +0.0000, +0.0000) μB
E sigma→0 (E₀):  -141671.760268 eV
--- Hubbard shell moments (per corrected site; Tr N in electrons; μ in μ_B) ---
  shell 0 (Ni): Tr N=8.1709  μ_S=(+0.5628, +0.8172, -1.5175)  μ_L=(+0.0282, +0.0410, -0.0761)  μ=(+0.5910, +0.8582, -1.5936)
  shell 1 (Ni): Tr N=8.1709  μ_S=(+0.5628, +0.8172, -1.5175)  μ_L=(+0.0282, +0.0410, -0.0761)  μ=(+0.5910, +0.8582, -1.5936)
  shell 2 (Ni): Tr N=8.1703  μ_S=(-0.5630, -0.8175, +1.5180)  μ_L=(-0.0282, -0.0409, +0.0760)  μ=(-0.5911, -0.8584, +1.5939)
  shell 3 (Ni): Tr N=8.1703  μ_S=(-0.5630, -0.8175, +1.5180)  μ_L=(-0.0281, -0.0409, +0.0760)  μ=(-0.5911, -0.8584, +1.5939)



Our DFT code, high-frequency dielectric tensor by linear response in HSE06, polymorph F3, and the hybrid's share of exact exchange
  2.416    0.002    0.001
  0.002    2.405    0.000
  0.001    0.000    2.416
3 / trace = 3 / 7.237 = 0.415
Our DFT code warned that the k-mesh looks too coarse for this response.

On the structure relaxed in r2SCAN+EpsX+D4, polymorph F3 (60 atoms, C2/m, 14.886 Å³ an atom). The gaps are between the points of a coarse k-mesh, and so are upper limits
method and order                E (eV)         gap (eV)  net moment (μB)  moments (μB)
r2SCAN+EpsX+D4, lowest order    -141810.55759  10.532    0.0              Ni +1.81,+1.81,-1.81,-1.81
r2SCAN+EpsX+D4, parallel spins  -141810.55629  10.491    8.0              Ni +1.81,+1.81,+1.81,+1.81
HSE06+D4, lowest order          -141598.5429   6.327     0.0              Ni +1.76,+1.76,-1.76,-1.76

The lowest order's own cell after that relaxation, and its moments over 0.3 μB, polymorph F3
a =  -0.0000   5.9909  -0.0000  (Å; length 5.991)
b =  -3.5091   0.0000   9.7555  (Å; length 10.367)
c =  15.2863  -2.9955  -0.0097  (Å; length 15.577)
element  fractional position   moment (μB)
Ni       0.9227 0.5888 0.8448  +1.81
Ni       0.0780 0.4109 0.1555  +1.81
Ni       0.4233 0.0896 0.8459  -1.81
Ni       0.5775 0.9101 0.1543  -1.81
